# A search for the first decomposition for F1-3: KTlV6Ag2Au2O18

Its self-consistent runs, the preliminary ones and those for corrections included. Energies and band edges depend on the cutoff and k-points, and different programs and functionals share no zero
| Program | Functional | Cutoff (eV) | Cell | Å³/atom | k-points | Energy (eV) | Pressure (GPa) | Largest force (eV/Å) |
| --- | --- | --- | --- | --- | --- | --- | --- | --- |
| VASP | r2scan+rvv10 (spin) | 500 | V4Ag4O12 | 12.446 | 9 | −245.12020 |  | 0.6026 |
| VASP | r2scan+rvv10 | 600 | V4Ag4O12 | 12.219 | 6 | −245.32517 | 0.113 | 0.0367 |
| VASP | r2scan+rvv10 | 600 | V4Ag4O12 | 12.219 | 33 | −245.32149 | 0.076 | 0.0368 |
| VASP | r2scan+rvv10 (spin) | 500 | Tl1Au3O6 | 14.588 | 14 | −239.27784 |  | 0.0894 |
| VASP | r2scan+rvv10 | 600 | Tl1Au3O6 | 14.120 | 10 | −239.34087 | −0.021 | 0.0240 |
| VASP | r2scan+rvv10 | 600 | Tl1Au3O6 | 14.120 | 12 | −239.34128 | 0.013 | 0.0030 |
| VASP | r2scan+rvv10 | 600 | Tl1Au3O6 | 14.120 | 46 | −239.34119 | −0.006 | 0.0047 |
| VASP | r2scan+rvv10 (spin) | 500 | K2V6O16 | 13.277 | 9 | −264.77650 |  | 0.9135 |
| VASP | r2scan+rvv10 | 600 | K2V6O16 | 12.805 | 6 | −264.98986 | −0.009 | 0.0389 |
| VASP | r2scan+rvv10 | 600 | K2V6O16 | 12.805 | 26 | −264.98995 | −0.016 | 0.0389 |
| VASP | r2scan+rvv10 (spin) | 500 | K3V5O14 | 14.844 | 8 | −240.78614 |  | 0.8259 |
| VASP | r2scan+rvv10 | 600 | K3V5O14 | 14.301 | 6 | −240.95703 | −0.049 | 0.0113 |
| VASP | r2scan+rvv10 | 600 | K3V5O14 | 14.301 | 16 | −240.95821 | −0.032 | 0.0108 |
| VASP | r2scan+rvv10 (spin) | 500 | V5Tl3O14 | 15.315 | 8 | −367.34995 |  | 0.7893 |
| VASP | r2scan+rvv10 | 600 | V5Tl3O14 | 14.721 | 4 | −367.53461 | 0.025 | 0.0204 |
| VASP | r2scan+rvv10 | 600 | V5Tl3O14 | 14.721 | 16 | −367.53410 | −0.063 | 0.0209 |
| VASP | r2scan+rvv10 (spin) | 500 | V4Ag2O11 | 11.955 | 12 | −200.69829 |  | 0.8824 |
| VASP | r2scan+rvv10 | 600 | V4Ag2O11 | 11.699 | 12 | −200.87329 | −0.044 | 0.0065 |
| VASP | r2scan+rvv10 | 600 | V4Ag2O11 | 11.699 | 51 | −200.87361 | −0.086 | 0.0062 |
| VASP | r2scan+rvv10 (spin) | 500 | V4Ag2O11 | 11.699 | 17 | −200.75972 |  | 0.0136 |
| VASP | r2scan+rvv10 | 500 | V4Ag2O11 | 11.699 | 17 | −200.75972 |  | 0.0140 |
| VASP | r2scan+rvv10 | 600 | V4Ag2O11 | 11.699 | 39 | −200.87349 | −0.094 | 0.0065 |
| VASP | r2scan+rvv10 (spin) | 500 | V6Tl2O16 | 13.567 | 9 | −349.12709 |  | 0.8742 |
| VASP | r2scan+rvv10 | 600 | V6Tl2O16 | 13.100 | 6 | −349.34613 | −0.027 | 0.0093 |
| VASP | r2scan+rvv10 | 600 | V6Tl2O16 | 13.100 | 24 | −349.34712 | −0.021 | 0.0061 |
| VASP | r2scan+rvv10 (spin) | 500 | K2V4Ag2O12 | 14.978 | 9 | −230.82541 |  | 0.5383 |
| VASP | r2scan+rvv10 | 600 | K2V4Ag2O12 | 14.632 | 6 | −231.00873 | −0.020 | 0.0305 |
| VASP | r2scan+rvv10 | 600 | K2V4Ag2O12 | 14.632 | 24 | −231.00840 | −0.026 | 0.0310 |
| VASP | r2scan+rvv10 (spin) | 500 | V4Tl2Ag2O12 | 15.584 | 8 | −315.20590 |  | 0.5841 |
| VASP | r2scan+rvv10 | 600 | V4Tl2Ag2O12 | 15.093 | 6 | −315.42587 | 0.046 | 0.0218 |
| VASP | r2scan+rvv10 | 600 | V4Tl2Ag2O12 | 15.093 | 24 | −315.42715 | 0.036 | 0.0207 |
| VASP | r2scan+rvv10 (spin) | 500 | Ag1Au1 | 17.604 | 24 | −68.32530 |  | 0.0000 |
| VASP | r2scan+rvv10 | 600 | Ag1Au1 | 17.096 | 60 | −68.33997 | −0.061 | 0.0000 |
| VASP | r2scan+rvv10 (spin) | 500 | Ag1Au1 | 17.096 | 120 | −68.32110 |  | 0.0000 |
| VASP | r2scan+rvv10 | 500 | Ag1Au1 | 17.096 | 120 | −68.32110 |  | 0.0000 |
| VASP | r2scan+rvv10 | 600 | Ag1Au1 | 17.096 | 275 | −68.34628 | −0.111 | 0.0000 |
| VASP | r2scan+rvv10 (spin) | 500 | Ag1Au3 | 17.686 | 10 | −167.12751 |  | 0.0000 |
| VASP | r2scan+rvv10 | 600 | Ag1Au3 | 17.173 | 10 | −167.26592 | −0.049 | 0.0000 |
| VASP | r2scan+rvv10 (spin) | 500 | Ag1Au3 | 17.173 | 28 | −167.25252 |  | 0.0000 |
| VASP | r2scan+rvv10 | 500 | Ag1Au3 | 17.173 | 28 | −167.25252 |  | 0.0000 |
| VASP | r2scan+rvv10 | 600 | Ag1Au3 | 17.173 | 70 | −167.28476 | −0.105 | 0.0000 |
| VASP | r2scan+rvv10 (spin) | 500 | Ag1Au7 | 17.760 | 8 | −364.59059 |  | 0.0000 |
| VASP | r2scan+rvv10 | 600 | Ag1Au7 | 17.318 | 8 | −364.68703 | −0.033 | 0.0000 |
| VASP | r2scan+rvv10 (spin) | 500 | Ag1Au7 | 17.318 | 16 | −364.86104 |  | 0.0000 |
| VASP | r2scan+rvv10 | 500 | Ag1Au7 | 17.318 | 16 | −364.86104 |  | 0.0000 |
| VASP | r2scan+rvv10 | 600 | Ag1Au7 | 17.318 | 20 | −364.96499 | −0.861 | 0.0000 |
| VASP | r2scan+rvv10 (spin) | 500 | Ag4Au6 | 17.627 | 8 | −371.96449 |  | 0.0350 |
| VASP | r2scan+rvv10 | 600 | Ag4Au6 | 17.082 | 12 | −372.35796 | 0.126 | 0.0029 |
| VASP | r2scan+rvv10 (spin) | 500 | Ag4Au6 | 17.082 | 28 | −372.26657 |  | 0.0187 |
| VASP | r2scan+rvv10 | 500 | Ag4Au6 | 17.082 | 28 | −372.26657 |  | 0.0211 |
| VASP | r2scan+rvv10 | 600 | Ag4Au6 | 17.082 | 44 | −372.32102 | 0.356 | 0.0327 |
| VASP | r2scan+rvv10 (spin) | 500 | V6Ag2O16 | 12.396 | 8 | −278.84532 |  | 0.8063 |
| VASP | r2scan+rvv10 | 600 | V6Ag2O16 | 12.107 | 8 | −279.06996 | 0.001 | 0.0063 |
| VASP | r2scan+rvv10 | 600 | V6Ag2O16 | 12.107 | 36 | −279.07089 | −0.020 | 0.0052 |
| VASP | r2scan+rvv10 (spin) | 500 | V6Ag2O16 | 12.107 | 18 | −278.92003 |  | 0.0214 |
| VASP | r2scan+rvv10 | 500 | V6Ag2O16 | 12.107 | 18 | −278.92004 |  | 0.0209 |
| VASP | r2scan+rvv10 | 600 | V6Ag2O16 | 12.107 | 28 | −279.07045 | −0.017 | 0.0051 |
| VASP | r2scan+rvv10 (spin) | 500 | K4V4O12 | 15.663 | 8 | −216.45927 |  | 0.6091 |
| VASP | r2scan+rvv10 | 600 | K4V4O12 | 15.178 | 6 | −216.59902 | −0.028 | 0.0071 |
| VASP | r2scan+rvv10 | 600 | K4V4O12 | 15.178 | 22 | −216.59819 | −0.029 | 0.0096 |
